# Thermodynamic integration for S2: BeXe5Cl12

Its self-consistent runs, the preliminary ones and those for corrections included. Energies and band edges depend on the cutoff and k-points, and different programs and functionals share no zero
| Program | Functional | Cutoff (eV) | Cell | Å³/atom | k-points | Energy (eV) | Pressure (GPa) | Largest force (eV/Å) |
| --- | --- | --- | --- | --- | --- | --- | --- | --- |
| VASP | r2scan+rvv10 | 600 | Be2Xe10Cl24 | 35.435 | 5 | −393.58757 | 0.046 | 0.0564 |
| VASP | r2scan+rvv10 | 600 | Be4Xe20Cl48 | 46.780 | 2 | −778.07023 | 0.182 | 2.3535 |
| VASP | r2scan+rvv10 | 600 | Be4Xe20Cl48 | 54.096 | 2 | −774.18921 | 0.241 | 3.2920 |
| VASP | r2scan+rvv10 | 600 | Be4Xe20Cl48 | 60.421 | 2 | −767.41066 | −0.076 | 3.7496 |
| VASP | r2scan+rvv10 | 600 | Be4Xe20Cl48 | 38.836 | 2 | −782.62890 | 0.302 | 2.5154 |
| VASP | r2scan+rvv10 | 600 | Be4Xe20Cl48 | 50.893 | 2 | −773.85428 | 0.269 | 2.4202 |
| VASP | r2scan+rvv10 | 600 | Be4Xe20Cl48 | 52.385 | 2 | −765.43684 | 0.868 | 9.4106 |
| VASP | r2scan+rvv10 | 600 | Be4Xe20Cl48 | 50.866 | 2 | −777.01369 | 0.423 | 2.9543 |
| VASP | r2scan+rvv10 | 600 | Be4Xe20Cl48 | 45.821 | 2 | −779.20288 | 0.154 | 2.6373 |
| VASP | r2scan+rvv10 | 600 | Be4Xe20Cl48 | 57.168 | 2 | −770.40845 | 0.330 | 2.8684 |
| VASP | r2scan+rvv10 | 600 | Be4Xe20Cl48 | 46.077 | 2 | −779.21601 | −0.156 | 2.6663 |
| VASP | r2scan+rvv10 | 600 | Be4Xe20Cl48 | 40.188 | 2 | −781.84683 | 0.260 | 2.0867 |
| VASP | r2scan+rvv10 | 600 | Be4Xe20Cl48 | 42.377 | 2 | −780.54382 | 0.177 | 2.8297 |
| VASP | r2scan+rvv10 | 600 | Be4Xe20Cl48 | 49.618 | 2 | −777.41070 | 0.136 | 2.8676 |
